# Searches of neighbouring compositions: Rb9Ca5Sn4H27

DFT here is VASP in r²SCAN+rVV10. “The potential” is a learned interatomic potential.

RbSnH3, as DFT relaxed it:
P21/m; a 5.637, b 4.722, c 7.826, α 90.0, β 110.5, γ 90.0
Rb 2e 0.338 0.750 0.730
Sn 2e 0.928 0.250 0.873
H 2e 0.440 0.250 0.550
H 2e 0.612 0.250 0.885
H 2e 0.313 0.250 0.472
Rb has 9 H at 2.85–3.08 Å; Sn has 1 H at 1.81 Å; H–H contacts of 0.76 Å.

The relaxation of RbSnH3 on the coarser k-mesh, printed by the script:
step   energy/eV  volume/Å³  force/(eV/Å)  pressure/GPa  cycles
   1  -102.39524     192.89        0.1253         0.463      16
   2  -102.39508    196.771        0.1245         0.215      18
   3  -102.40749     194.92        0.0323        -0.048      17
   4  -102.40766    195.092        0.0186        -0.072      20

VASP's OSZICAR for RbSnH3, on the final 5×5×3 k-mesh:
       N       E                     dE             d eps       ncg     rms          rms(c)
DAV:   1    -0.102409330324E+03   -0.10241E+03   -0.11490E+00  3200   0.130E+01    0.912E+00
DAV:   2    -0.102426258164E+03   -0.16928E-01   -0.14860E-01  3728   0.299E+00    0.780E+00
DAV:   3    -0.102435182472E+03   -0.89243E-02   -0.13587E-01  3344   0.212E+00    0.174E+01
DAV:   4    -0.102432105782E+03    0.30767E-02   -0.63845E-02  3424   0.197E+00    0.565E-01
DAV:   5    -0.102433303938E+03   -0.11982E-02   -0.12588E-02  3208   0.554E-01    0.378E+00
DAV:   6    -0.102434657104E+03   -0.13532E-02   -0.44286E-03  3352   0.352E-01    0.121E-01
DAV:   7    -0.102434700879E+03   -0.43775E-04   -0.60395E-04  3552   0.174E-01    0.476E-01
DAV:   8    -0.102434644885E+03    0.55994E-04   -0.12748E-04  3496   0.854E-02    0.520E-01
DAV:   9    -0.102434642060E+03    0.28247E-05   -0.13482E-05  2632   0.244E-02
   1 F= -.10243464E+03 E0= -.10243464E+03  d E =-.176492E-29

RbSnH2, as DFT relaxed it:
P1; a 5.659, b 7.939, c 8.631, α 89.4, β 71.9, γ 89.8
Rb 0.182 0.692 0.042
Rb 0.757 0.189 0.947
Rb 0.003 0.190 0.421
Rb 0.939 0.691 0.567
Sn 0.374 0.377 0.666
Sn 0.574 0.881 0.323
Sn 0.565 0.500 0.321
Sn 0.404 0.001 0.668
H 0.735 0.740 0.911
H 0.195 0.238 0.072
H 0.679 0.392 0.692
H 0.257 0.492 0.299
H 0.197 0.144 0.078
H 0.073 0.980 0.701
H 0.743 0.647 0.927
H 0.280 0.902 0.284
Rb has 6 H at 2.80–3.10 Å; Sn has 1 H at 1.81 Å; H–H contacts of 0.75 Å.

The relaxation of RbSnH2 on the coarser k-mesh, printed by the script:
step   energy/eV  volume/Å³  force/(eV/Å)  pressure/GPa  cycles
   1  -191.14182     359.37        0.1172         0.514      14
   2  -191.15437    366.605        0.1125         0.168      27
   3  -191.16009    369.082        0.0288        -0.047      27
   4  -191.15699    369.751        0.1538        -0.115      25
   5  -191.16055    369.421        0.0371        -0.032      23
   6  -191.16041    369.761        0.0272         -0.07      23
   7  -191.16071    369.548        0.0068         0.013      20
   8  -191.15993    371.054        0.0955        -0.067      19
   9  -191.16053    370.434        0.0142        -0.073      22
  10  -191.15175    370.434        0.1289        -0.074      11
  11  -191.14825    363.075        0.1292         0.249      29
  12   -191.1567    368.472        0.0078        -0.015      18

VASP's OSZICAR for RbSnH2, on the final 4×3×3 k-mesh:
       N       E                     dE             d eps       ncg     rms          rms(c)
DAV:   1    -0.191170628269E+03   -0.19117E+03   -0.49974E+00  5064   0.216E+01    0.792E+01
DAV:   2    -0.191178080108E+03   -0.74518E-02   -0.78973E-01  5288   0.746E+00    0.486E+01
DAV:   3    -0.191154683974E+03    0.23396E-01   -0.22095E-01  5328   0.506E+00    0.784E+00
DAV:   4    -0.191154840407E+03   -0.15643E-03   -0.41394E-02  5184   0.261E+00    0.310E+00
DAV:   5    -0.191156490863E+03   -0.16505E-02   -0.14253E-02  5448   0.105E+00    0.725E-01
DAV:   6    -0.191156645798E+03   -0.15493E-03   -0.36025E-03  5368   0.452E-01    0.273E+00
DAV:   7    -0.191156762263E+03   -0.11647E-03   -0.16662E-03  5312   0.296E-01    0.102E+00
DAV:   8    -0.191156695183E+03    0.67080E-04   -0.38926E-04  5264   0.224E-01    0.290E-01
DAV:   9    -0.191156658462E+03    0.36722E-04   -0.11151E-04  4120   0.213E-01    0.247E-01
DAV:  10    -0.191156716569E+03   -0.58107E-04   -0.52463E-05  3528   0.124E-01    0.513E-02
DAV:  11    -0.191156707407E+03    0.91615E-05   -0.49376E-05  3016   0.539E-02    0.973E-03
DAV:  12    -0.191156706510E+03    0.89745E-06   -0.35477E-06  2040   0.418E-02
   1 F= -.19115671E+03 E0= -.19115671E+03  d E =-.175286E-28

Rb2SnH4, as DFT relaxed it:
P-1; a 4.595, b 5.851, c 11.541, α 100.9, β 90.0, γ 90.0
Rb 2i 0.250 0.712 0.415
Rb 2i 0.250 0.100 0.174
Sn 2i 0.750 0.547 0.083
H 2i 0.750 0.852 0.072
H 2i 0.249 0.081 0.705
H 2i 0.752 0.033 0.338
H 2i 0.250 0.225 0.430
Rb has 8 or 9 H at 2.85–3.20 Å; Sn has 1 H at 1.81 Å; H–H contacts of 0.76 Å.

The relaxation of Rb2SnH4 on the coarser k-mesh, printed by the script:
step   energy/eV  volume/Å³  force/(eV/Å)  pressure/GPa  cycles
   1  -141.85735    299.354        0.2043         0.386      15
   2  -141.86264    305.381        0.2016         0.078      29
   3  -141.86223    304.054        0.1969        -0.093      18
   4   -141.8546    302.749        0.3046        -0.123      20
   5  -141.86776    304.439        0.0904        -0.118      21
   6  -141.87003    304.364        0.0517        -0.029      19
   7  -141.87009    304.624        0.0045         -0.05      19

VASP's OSZICAR for Rb2SnH4, on the final 5×4×2 k-mesh:
       N       E                     dE             d eps       ncg     rms          rms(c)
DAV:   1    -0.141934415956E+03   -0.14193E+03   -0.22802E+00  4408   0.132E+01    0.216E+01
DAV:   2    -0.141932555993E+03    0.18600E-02   -0.41576E-01  3992   0.408E+00    0.141E+01
DAV:   3    -0.141901772690E+03    0.30783E-01   -0.17147E-01  4328   0.255E+00    0.776E+00
DAV:   4    -0.141907602776E+03   -0.58301E-02   -0.59291E-02  4088   0.194E+00    0.568E+00
DAV:   5    -0.141900926208E+03    0.66766E-02   -0.22794E-02  4456   0.114E+00    0.393E+00
DAV:   6    -0.141901524787E+03   -0.59858E-03   -0.73061E-03  3840   0.616E-01    0.153E+00
DAV:   7    -0.141900916321E+03    0.60847E-03   -0.40851E-03  4376   0.335E-01    0.276E+00
DAV:   8    -0.141900156052E+03    0.76027E-03   -0.19467E-03  4072   0.367E-01    0.128E+00
DAV:   9    -0.141900217425E+03   -0.61374E-04   -0.93455E-04  3848   0.139E-01    0.224E-01
DAV:  10    -0.141900252789E+03   -0.35364E-04   -0.15050E-04  4216   0.706E-02    0.155E-01
DAV:  11    -0.141900255519E+03   -0.27294E-05   -0.34477E-05  3344   0.387E-02
   1 F= -.14190026E+03 E0= -.14190026E+03  d E =-.618371E-14

Rb3SnH5, as DFT relaxed it:
P1; a 4.406, b 9.910, c 10.517, α 81.5, β 90.0, γ 90.0
Rb 0.645 0.755 0.556
Rb 0.145 0.436 0.447
Rb 0.652 0.420 0.816
Rb 0.152 0.771 0.187
Rb 0.651 0.167 0.149
Rb 0.151 0.024 0.854
Sn 0.649 0.144 0.573
Sn 0.149 0.047 0.429
H 0.651 0.988 0.688
H 0.150 0.203 0.315
H 0.645 0.608 0.334
H 0.144 0.583 0.669
H 0.347 0.698 0.862
H 0.850 0.493 0.142
H 0.655 0.918 0.033
H 0.154 0.273 0.970
H 0.950 0.457 0.100
H 0.451 0.733 0.904
Rb has 4 to 7 H at 2.86–3.49 Å; Sn has 1 H at 1.81 Å; H–H contacts of 0.76 Å.

The relaxation of Rb3SnH5 on the coarser k-mesh, printed by the script:
step   energy/eV  volume/Å³  force/(eV/Å)  pressure/GPa  cycles
   1  -181.20988    445.931        0.1148         0.356      16
   2  -181.21506      454.9        0.1069         0.143      21
   3  -181.22593    453.404        0.0866        -0.001      26
   4  -181.22341    452.663        0.1716        -0.047      26
   5  -181.22789    453.935        0.0874        -0.047      27
   6  -181.22894    454.334        0.0419        -0.037      32
   7  -181.22893    454.121        0.0143         -0.03       5

VASP's OSZICAR for Rb3SnH5, on the final 5×3×3 k-mesh:
       N       E                     dE             d eps       ncg     rms          rms(c)
DAV:   1    -0.181254402798E+03   -0.18125E+03   -0.24576E+00  5088   0.112E+01    0.142E+01
DAV:   2    -0.181259408383E+03   -0.50056E-02   -0.27134E-01  5980   0.373E+00    0.129E+01
DAV:   3    -0.181268242859E+03   -0.88345E-02   -0.21936E-01  4976   0.197E+00    0.169E+01
DAV:   4    -0.181261184783E+03    0.70581E-02   -0.71433E-02  5208   0.150E+00    0.121E+00
DAV:   5    -0.181263505643E+03   -0.23209E-02   -0.16892E-02  6320   0.881E-01    0.296E+00
DAV:   6    -0.181263771537E+03   -0.26589E-03   -0.21048E-03  4824   0.185E-01    0.357E+00
DAV:   7    -0.181264518032E+03   -0.74649E-03   -0.48049E-03  4992   0.347E-01    0.250E+00
DAV:   8    -0.181263892984E+03    0.62505E-03   -0.27140E-03  5576   0.392E-01    0.187E+00
DAV:   9    -0.181264310290E+03   -0.41731E-03   -0.10848E-02  5160   0.376E-01    0.610E+00
DAV:  10    -0.181264379082E+03   -0.68793E-04   -0.11455E-03  5240   0.244E-01    0.674E+00
DAV:  11    -0.181264376790E+03    0.22928E-05   -0.26217E-04  5268   0.127E-01    0.693E+00
DAV:  12    -0.181263743590E+03    0.63320E-03   -0.55900E-04  5272   0.124E-01    0.451E+00
DAV:  13    -0.181263500728E+03    0.24286E-03   -0.17566E-03  5344   0.182E-01    0.104E+00
DAV:  14    -0.181263520416E+03   -0.19688E-04   -0.12937E-04  4412   0.605E-02    0.131E+00
DAV:  15    -0.181263544801E+03   -0.24385E-04   -0.61369E-05  3968   0.109E-01    0.993E-01
DAV:  16    -0.181263544814E+03   -0.12894E-07   -0.62122E-05  4564   0.608E-02    0.356E-01
DAV:  17    -0.181263551393E+03   -0.65790E-05   -0.55671E-05  3416   0.475E-02    0.136E-01
DAV:  18    -0.181263548164E+03    0.32290E-05   -0.24060E-06  2104   0.275E-02
   1 F= -.18126355E+03 E0= -.18126355E+03  d E =-.927154E-27

H, as DFT relaxed it:
I4/mmm; a 3.337, b 3.337, c 4.481, α 90.0, β 90.0, γ 90.0
H 4e 0.000 0.000 0.917
H–H contacts of 0.74 Å.

The relaxation of H on the coarser k-mesh, printed by the script:
step  energy/eV  volume/Å³  force/(eV/Å)  pressure/GPa  cycles
   1   -6.82535      23.56        0.0418        -0.071       6
   2   -6.82517     23.091        0.0496        -0.036       6
   3   -6.82555     24.623        0.0082        -0.163       8
   4   -6.82559     25.058        0.0033        -0.183      10
   5   -6.82563     25.383        0.0002        -0.197       8
   6   -6.82574     25.602        0.0082        -0.185       7
   7   -6.82579     25.501             0          -0.2       7
   8   -6.82585     25.142        0.0129        -0.216       7
   9   -6.82586     24.956        0.0004         -0.19       6

VASP's OSZICAR for H, on the final 12×12×14 k-mesh:
       N       E                     dE             d eps       ncg     rms          rms(c)
DAV:   1    -0.682567062122E+01   -0.68257E+01   -0.37428E-02 14716   0.824E-01    0.790E-02
DAV:   2    -0.682577607924E+01   -0.10546E-03   -0.33707E-04 18918   0.681E-02    0.543E-02
DAV:   3    -0.682588349948E+01   -0.10742E-03   -0.19390E-04 15118   0.629E-02    0.107E-02
DAV:   4    -0.682587500511E+01    0.84944E-05   -0.16418E-05 15070   0.179E-02    0.649E-03
DAV:   5    -0.682587942151E+01   -0.44164E-05   -0.47685E-06 16522   0.105E-02    0.102E-03
DAV:   6    -0.682587900385E+01    0.41766E-06   -0.10377E-07 16858   0.145E-03
   1 F= -.68258790E+01 E0= -.68258790E+01  d E =-.757493E-16

RbH, as DFT relaxed it:
Fm-3m; a 5.955, b 5.955, c 5.955, α 90.0, β 90.0, γ 90.0
Rb 4b 0.500 0.000 0.000
H 4a 0.000 0.000 0.000
Rb has 6 H at 2.98 Å.

The relaxation of RbH on the coarser k-mesh, printed by the script:
step  energy/eV  volume/Å³  force/(eV/Å)  pressure/GPa  cycles
   1  -19.82947     54.221             0        -0.342       7
   2  -19.83082     53.143             0        -0.102      11
   3   -19.8309     52.795             0         -0.02      10

VASP's OSZICAR for RbH, on the final 7×7×7 k-mesh:
       N       E                     dE             d eps       ncg     rms          rms(c)
DAV:   1    -0.198299665491E+02   -0.19830E+02   -0.23720E-01  1328   0.146E+00    0.726E+00
DAV:   2    -0.198305303697E+02   -0.56382E-03   -0.28124E-02  1984   0.461E-01    0.305E+00
DAV:   3    -0.198308704140E+02   -0.34004E-03   -0.82600E-03  1888   0.212E-01    0.361E+00
DAV:   4    -0.198311683169E+02   -0.29790E-03   -0.75408E-03  1952   0.165E-01    0.445E+00
DAV:   5    -0.198307889438E+02    0.37937E-03   -0.36602E-03  1968   0.142E-01    0.109E-01
DAV:   6    -0.198308037908E+02   -0.14847E-04   -0.12702E-05  2048   0.128E-02    0.103E-01
DAV:   7    -0.198308031911E+02    0.59965E-06   -0.81599E-07  1872   0.219E-03
   1 F= -.19830803E+02 E0= -.19830803E+02  d E =-.141753E-44

The lowest states of the two searches for RbSnH3, in the potential:
group  atoms  Å³/atom  meV/atom
P21/m     10    19.29       0.0
P21/m     10    19.28       0.0
P1        30    19.30       2.3
P21/m     20    19.58       3.2
Cm        20    19.30       3.3
Pnma      20    19.65       4.6
P1        20    19.54       4.9
Pm        20    19.24       5.3
Pm        20    19.24       5.5
Pm        20    19.25       5.6
P1        30    19.28       5.9
Pnma      20    19.49       6.4

The lowest of them:
P21/m; a 5.666, b 4.639, c 7.807, α 90.0, β 109.9, γ 90.0
Rb 2e 0.339 0.250 0.733
Sn 2e 0.932 0.750 0.874
H 2e 0.441 0.750 0.550
H 2e 0.617 0.750 0.882
H 2e 0.317 0.750 0.472
Rb has 9 H at 2.82–3.07 Å; Sn has 1 H at 1.81 Å; H–H contacts of 0.76 Å.

The lowest states of the two searches for RbSnH2, in the potential:
group  atoms  Å³/atom  meV/atom
P1        16    22.46       0.0
P1        24    22.54       0.8
P21/m     16    22.49       2.2
P1        24    22.56       3.2
Pmn21     16    22.73       4.1
Pm        24    22.86       4.7
Pm        16    22.85       5.2
Pm         8    22.76       5.3
Ama2      16    22.41       7.1
P21/c     16    23.80       9.1
P1        32    22.71      10.8
P21/c     16    23.63      11.0

The lowest of them:
P1; a 5.644, b 7.861, c 8.524, α 89.5, β 71.9, γ 89.8
Rb 0.180 0.692 0.039
Rb 0.758 0.190 0.949
Rb 0.000 0.190 0.424
Rb 0.942 0.691 0.565
Sn 0.371 0.378 0.666
Sn 0.573 0.881 0.322
Sn 0.567 0.500 0.321
Sn 0.406 0.002 0.668
H 0.731 0.738 0.910
H 0.196 0.239 0.074
H 0.672 0.396 0.697
H 0.263 0.488 0.294
H 0.203 0.144 0.078
H 0.076 0.978 0.705
H 0.742 0.644 0.923
H 0.278 0.901 0.284
Rb has 6 H at 2.78–3.08 Å; Sn has 1 H at 1.80 Å; H–H contacts of 0.75 Å.

The lowest states of the two searches for RbSnH, in the potential:
group    atoms  Å³/atom  meV/atom
Pnma        12    28.98       0.0
Pnma        12    28.99       0.0
P21/m       24    28.98       0.5
P21/m        6    28.99       1.1
P21/m        6    28.98       1.1
P212121     12    28.99       1.3
Pm          24    29.07       4.4
Pm          24    29.06       4.6
Cm          24    29.09       4.8
Pm          24    29.11       5.5
Pm          24    29.10       6.4
P1          24    29.05       6.6

The lowest of them:
Pnma; a 10.265, b 4.610, c 7.350, α 90.0, β 90.0, γ 90.0
Rb 4c 0.669 0.750 0.384
Sn 4c 0.041 0.750 0.613
H 4c 0.699 0.750 0.993
Rb has 3 H at 2.79–2.89 Å; Sn has 1 H at 1.80 Å.

The lowest states of the two searches for Rb2SnH4, in the potential:
group  atoms  Å³/atom  meV/atom
P21/m     14    21.38       0.0
P21/m     14    21.35       1.4
P21/m     14    22.23       1.5
P21       28    22.30       1.6
P21       14    22.40       2.0
P21       14    22.40       2.0
P1        28    22.41       2.5
P1        14    22.57       2.6
P1        28    22.55       2.7
P1        28    22.50       2.8
P1        28    22.51       2.9
P1        28    22.43       5.4

The lowest of them:
P-1; a 4.529, b 5.856, c 11.496, α 100.9, β 90.0, γ 90.0
Rb 2i 0.250 0.288 0.585
Rb 2i 0.250 0.895 0.826
Sn 2i 0.750 0.454 0.917
H 2i 0.750 0.150 0.927
H 2i 0.249 0.920 0.294
H 2i 0.752 0.968 0.661
H 2i 0.249 0.772 0.571
Rb has 8 or 9 H at 2.83–3.18 Å; Sn has 1 H at 1.81 Å; H–H contacts of 0.75 Å.

The lowest states of the two searches for Rb3SnH5, in the potential:
group  atoms  Å³/atom  meV/atom
P1        18    24.77       0.0
P1        18    23.28       1.7
P1        18    23.95       1.9
P1        18    23.38       4.3
P1        36    24.14       5.6
P21       18    24.10       5.7
Cm        18    23.41      10.4
P21/m     18    23.51      11.8
Cm         9    23.55      12.6
P1        18    23.55      13.3
P-1       18    23.65      13.6
P1        18    23.58      14.0

The lowest of them:
P1; a 4.330, b 9.868, c 10.555, α 81.4, β 90.0, γ 90.0
Rb 0.647 0.755 0.555
Rb 0.146 0.436 0.448
Rb 0.652 0.416 0.811
Rb 0.152 0.775 0.192
Rb 0.652 0.169 0.146
Rb 0.153 0.022 0.856
Sn 0.651 0.144 0.574
Sn 0.151 0.048 0.429
H 0.652 0.987 0.686
H 0.152 0.204 0.316
H 0.645 0.610 0.336
H 0.146 0.582 0.667
H 0.341 0.694 0.866
H 0.845 0.496 0.139
H 0.656 0.919 0.035
H 0.155 0.271 0.967
H 0.950 0.461 0.097
H 0.446 0.729 0.908
Rb has 4 or 7 H at 2.85–3.51 Å; Sn has 1 H at 1.81 Å; H–H contacts of 0.75 Å.

The lowest of them:
P-1; a 6.092, b 6.568, c 11.111, α 73.3, β 74.5, γ 63.7
Rb 2i 0.611 0.989 0.305
Rb 2i 0.358 0.666 0.148
Ca 2i 0.157 0.672 0.517
Sn 2i 0.948 0.715 0.909
H 2i 0.477 0.429 0.629
H 2i 0.212 0.007 0.493
H 2i 0.344 0.276 0.102
H 2i 0.963 0.427 0.633
H 2i 0.793 0.881 0.033
Rb has 5 or 6 H at 2.73–3.10 Å; Ca has 6 H at 2.30–2.33 Å; Sn has 2 H at 1.79–1.80 Å.

The lowest states of the two searches for Rb2CaSnH4, in the potential:
group  atoms  Å³/atom  meV/atom
Pm        16    21.57       0.0
P21/m     16    21.29       5.2
Pm        16    21.60       9.2
Pm        32    21.31      10.2
Ama2      16    21.32      15.1
P-1       32    20.97      17.9
P1        32    22.67      18.3
P1        32    20.97      21.4
P1        32    21.05      21.6
P1        32    21.14      21.9
P1        32    21.02      22.8
P1        32    20.98      23.3

The lowest of them:
Pm; a 4.745, b 4.575, c 16.060, α 90.0, β 98.2, γ 90.0
Rb 1a 0.629 0.000 0.853
Rb 1b 0.797 0.500 0.131
Rb 1a 0.511 0.000 0.586
Rb 1a 0.379 0.000 0.314
Ca 1b 0.078 0.500 0.725
Ca 1b 0.943 0.500 0.447
Sn 1b 0.158 0.500 0.939
Sn 1a 0.270 0.000 0.050
H 1b 0.788 0.500 0.951
H 1a 0.639 0.000 0.038
H 1b 0.576 0.500 0.721
H 1a 0.943 0.000 0.447
H 1b 0.443 0.500 0.447
H 1b 0.010 0.500 0.586
H 1a 0.077 0.000 0.722
H 1b 0.877 0.500 0.305
Rb has 4 to 12 H at 2.77–3.31 Å; Ca has 5 or 6 H at 2.21–2.37 Å; Sn has 1 H at 1.79 Å.

The lowest of them:
P1; a 7.786, b 9.817, c 13.155, α 82.9, β 81.0, γ 69.9
Rb 0.722 0.109 0.001
Rb 0.473 0.496 0.264
Rb 0.547 0.559 0.918
Rb 0.267 0.815 0.403
Rb 0.897 0.173 0.516
Rb 0.266 0.054 0.984
Rb 0.948 0.518 0.340
Rb 0.058 0.523 0.929
Rb 0.678 0.900 0.408
Rb 0.335 0.267 0.511
Ca 0.633 0.592 0.624
Ca 0.474 0.232 0.761
Ca 0.208 0.904 0.689
Ca 0.078 0.614 0.622
Ca 0.963 0.302 0.747
Ca 0.748 0.889 0.715
Sn 0.287 0.186 0.254
Sn 0.692 0.752 0.114
Sn 0.933 0.158 0.228
Sn 0.068 0.769 0.115
H 0.410 0.322 0.914
H 0.652 0.375 0.713
H 0.328 0.678 0.624
H 0.615 0.596 0.451
H 0.356 0.214 0.120
H 0.591 0.019 0.847
H 0.905 0.306 0.917
H 0.409 0.998 0.254
H 0.635 0.725 0.250
H 0.842 0.558 0.749
H 0.771 0.556 0.108
H 0.291 0.005 0.531
H 0.608 0.099 0.620
H 0.500 0.785 0.742
H 0.950 0.418 0.581
H 0.788 0.742 0.583
H 0.194 0.561 0.452
H 0.804 0.297 0.316
H 0.029 0.758 0.773
H 0.243 0.119 0.755
H 0.945 0.029 0.339
H 0.071 0.754 0.252
H 0.214 0.398 0.709
H 0.189 0.574 0.115
H 0.006 0.873 0.588
H 0.914 0.082 0.731
Rb has 4 to 9 H at 2.68–3.30 Å; Ca has 6 to 8 H at 2.18–2.58 Å; Sn has 2 H at 1.77–1.82 Å.

The lowest states of the two searches for Rb3Ca2SnH9, in the potential:
group  atoms  Å³/atom  meV/atom
P1        60    19.02       0.0
P-1       30    18.95       5.3
P-1       30    18.94       5.3
P1        60    18.94       5.7
P-1       60    18.95       6.0
P1        60    19.00       6.4
P21       30    18.94       6.4
P21       30    18.94       6.4
P1        60    19.00       6.5
Cmce      60    18.59       6.7
C2        30    19.09       6.8
P1        30    19.09       6.8

The lowest of them:
P1; a 4.540, b 9.052, c 27.792, α 88.5, β 88.0, γ 89.9
Rb 0.461 0.598 0.436
Rb 0.475 0.495 0.080
Rb 0.444 0.536 0.243
Rb 0.508 0.511 0.919
Rb 0.578 0.503 0.597
Rb 0.542 0.524 0.758
Rb 0.389 0.042 0.390
Rb 0.475 0.002 0.080
Rb 0.453 0.946 0.237
Rb 0.508 0.011 0.919
Rb 0.578 0.087 0.595
Rb 0.542 0.024 0.758
Ca 0.992 0.755 0.997
Ca 0.960 0.742 0.155
Ca 0.026 0.768 0.837
Ca 0.059 0.780 0.675
Ca 0.992 0.255 0.000
Ca 0.958 0.243 0.165
Ca 0.025 0.267 0.839
Ca 0.059 0.281 0.680
Sn 0.955 0.724 0.337
Sn 0.048 0.788 0.533
Sn 0.919 0.231 0.297
Sn 0.852 0.255 0.470
H 0.573 0.774 0.335
H 0.060 0.905 0.318
H 0.948 0.792 0.400
H 0.492 0.755 0.997
H 0.992 0.504 0.999
H 0.976 0.747 0.076
H 0.460 0.742 0.156
H 0.960 0.491 0.157
H 0.937 0.738 0.235
H 0.526 0.767 0.836
H 0.025 0.518 0.837
H 0.009 0.760 0.917
H 0.662 0.798 0.549
H 0.103 0.963 0.557
H 0.100 0.704 0.593
H 0.559 0.779 0.672
H 0.058 0.532 0.682
H 0.042 0.780 0.756
H 0.529 0.225 0.287
H 0.950 0.380 0.254
H 0.595 0.305 0.424
H 0.491 0.254 0.001
H 0.992 0.005 0.998
H 0.975 0.249 0.082
H 0.457 0.241 0.167
H 0.959 0.993 0.156
H 0.969 0.117 0.245
H 0.525 0.268 0.840
H 0.025 0.017 0.839
H 0.008 0.262 0.920
H 0.586 0.307 0.515
H 0.989 0.439 0.468
H 0.076 0.299 0.601
H 0.559 0.281 0.681
H 0.059 0.029 0.675
H 0.042 0.267 0.760
Rb has 5 to 12 H at 2.66–3.32 Å; Ca has 6 H at 2.19–2.48 Å; Sn has 3 H at 1.76–1.86 Å.

The lowest states of the two searches for Rb3CaSnH7, in the potential:
group  atoms  Å³/atom  meV/atom
P1        48    20.87       0.0
P1        48    20.83       0.2
P1        48    20.86       0.6
P1        48    20.52       0.7
P1        48    20.91       0.8
P1        48    20.74       0.9
P1        48    20.90       0.9
P1        48    20.68       1.0
P1        48    20.71       1.0
P1        48    20.63       1.0
P1        48    20.93       1.2
P1        48    20.73       1.2

The lowest of them:
P1; a 8.905, b 9.266, c 13.089, α 99.8, β 109.4, γ 90.0
Rb 0.222 0.703 0.005
Rb 0.406 0.327 0.375
Rb 0.266 0.702 0.617
Rb 0.220 0.290 0.999
Rb 0.397 0.836 0.357
Rb 0.271 0.098 0.612
Rb 0.780 0.706 0.620
Rb 0.900 0.325 0.370
Rb 0.720 0.698 0.000
Rb 0.720 0.293 0.995
Rb 0.894 0.836 0.356
Rb 0.773 0.093 0.616
Ca 0.069 0.541 0.201
Ca 0.065 0.045 0.192
Ca 0.568 0.538 0.198
Ca 0.562 0.038 0.185
Sn 0.570 0.440 0.710
Sn 0.419 0.984 0.890
Sn 0.071 0.428 0.724
Sn 0.929 0.976 0.912
H 0.376 0.397 0.606
H 0.156 0.585 0.387
H 0.980 0.496 0.017
H 0.405 0.789 0.870
H 0.011 0.295 0.599
H 0.065 0.291 0.193
H 0.317 0.541 0.196
H 0.504 0.882 0.582
H 0.158 0.088 0.378
H 0.893 0.786 0.861
H 0.243 0.332 0.781
H 0.034 0.005 0.824
H 0.063 0.792 0.187
H 0.318 0.043 0.198
H 0.658 0.394 0.603
H 0.663 0.580 0.385
H 0.477 0.497 0.015
H 0.745 0.022 0.824
H 0.582 0.257 0.735
H 0.560 0.284 0.180
H 0.815 0.540 0.193
H 0.007 0.888 0.580
H 0.652 0.085 0.373
H 0.338 0.995 0.000
H 0.958 0.329 0.781
H 0.610 0.990 0.997
H 0.561 0.788 0.185
H 0.820 0.045 0.200
Rb has 5 to 10 H at 2.72–3.30 Å; Ca has 5 to 7 H at 2.22–2.60 Å; Sn has 3 H at 1.76–1.80 Å.

The lowest states of the two searches for Rb3CaSn2H9, in the potential:
group  atoms  Å³/atom  meV/atom
P1        30    19.64       0.0
P1        30    19.69       1.6
P1        30    20.19       2.8
P1        60    19.71       3.7
P1        60    19.79       4.2
P1        30    20.00       4.4
P1        30    19.84      13.3
P-1       30    19.93      13.8
P1        60    20.58      14.8
P-1       30    19.57      15.0
P1        60    20.74      15.1
P1        30    20.02      15.5

The lowest of them:
P1; a 7.070, b 8.132, c 10.487, α 94.5, β 92.8, γ 100.8
Rb 0.179 0.849 0.085
Rb 0.735 0.396 0.351
Rb 0.264 0.573 0.714
Rb 0.609 0.620 0.003
Rb 0.149 0.085 0.767
Rb 0.635 0.963 0.427
Ca 0.106 0.321 0.084
Ca 0.626 0.105 0.993
Sn 0.735 0.326 0.723
Sn 0.196 0.189 0.390
Sn 0.290 0.551 0.359
Sn 0.778 0.674 0.658
H 0.794 0.356 0.091
H 0.347 0.190 0.034
H 0.435 0.889 0.872
H 0.938 0.074 0.988
H 0.001 0.152 0.265
H 0.522 0.330 0.813
H 0.957 0.631 0.550
H 0.084 0.550 0.250
H 0.962 0.746 0.784
H 0.408 0.495 0.217
H 0.022 0.217 0.506
H 0.580 0.251 0.581
H 0.588 0.938 0.156
H 0.206 0.522 0.964
H 0.813 0.795 0.237
H 0.325 0.886 0.586
H 0.397 0.901 0.643
H 0.880 0.748 0.270
Rb has 7 to 10 H at 2.73–3.45 Å; Ca has 5 or 7 H at 2.18–2.60 Å; Sn has 2 H at 1.79–1.82 Å; H–H contacts of 0.75 Å.

The lowest of them:
P1; a 6.641, b 6.706, c 13.113, α 78.1, β 89.6, γ 72.0
Ca 0.003 0.344 0.059
Ca 0.982 0.471 0.782
Ca 0.567 0.279 0.202
Ca 0.495 0.409 0.919
Ca 0.523 0.879 0.051
Ca 0.466 0.969 0.779
Ca 0.006 0.843 0.212
Ca 0.001 0.917 0.942
Sn 0.158 0.358 0.345
Sn 0.509 0.163 0.495
Sn 0.421 0.437 0.646
Sn 0.948 0.088 0.457
Sn 0.533 0.689 0.315
Sn 0.063 0.631 0.495
Sn 0.971 0.007 0.678
Sn 0.621 0.709 0.525
H 0.629 0.504 0.062
H 0.363 0.254 0.075
H 0.914 0.696 0.085
H 0.653 0.634 0.804
H 0.911 0.182 0.217
H 0.864 0.282 0.913
H 0.093 0.572 0.915
H 0.105 0.193 0.702
H 0.291 0.912 0.290
H 0.653 0.895 0.247
H 0.755 0.080 0.079
H 0.261 0.194 0.884
H 0.172 0.961 0.080
H 0.358 0.784 0.921
H 0.652 0.011 0.906
H 0.235 0.811 0.706
Ca has 5 to 8 H at 2.16–2.59 Å; Sn has 2 bonded H or none, the nearest at 1.80 Å.
